# Excerpts of the magnetic runs: Ba5VSe4N2 (part 3 of 3)

These runs are our DFT code's, and start from VASP's structure. Unless another functional is named they are based on r²SCAN, with a Hubbard U where the polymorph has one.

The nominal charges in Ba5VSe4N2 are Ba +2, V +4, Se -2 and N -3.

Our DFT code, HSE06, polymorph S7, the lowest order, run in supercell 100/011/002
Crystal: 96 atoms, lattice volume = 2910.155 Å³
Magnetization: 8.0000 μB (552.0000 up, 544.0000 down)
Absolute magnetization: 13.5696 μB (∫|ρ↑−ρ↓|, with the PAW one-centre terms)
E sigma→0 (E₀):  -442827.917888 eV

Our DFT code, HSE06, polymorph S7, a rival (uuuudduu in 100/011/002), run in supercell 100/011/002
Crystal: 96 atoms, lattice volume = 2910.155 Å³
Magnetization: 4.0000 μB (550.0000 up, 546.0000 down)
Absolute magnetization: 13.5328 μB (∫|ρ↑−ρ↓|, with the PAW one-centre terms)
E sigma→0 (E₀):  -442827.915052 eV

That rival above the lowest order, polymorph S7. It is the closest among the orders that fit one supercell with the lowest, kept their moments before the hybrid and differ from it in the fitted pairs' alignments. The hybrid's difference is rounded to a hundredth of a meV
functional  meV a primitive cell
r²SCAN+U    3.183
HSE06       1.420

No Monte Carlo for polymorph S7, as the fit doesn't determine the couplings: the nearest pair's is undetermined, or its error is over half of the largest
range of the orders' energies, a spin, over k_B (K): 1.51e+03

The lowest order after its own relaxation in r²SCAN+U+D4, polymorph S7
state         atoms  volume (Å³ an atom)  space group  E (eV)         gap (eV)  moments (μB)
lowest order  48     30.314               P1           -221762.20945  1.139     N -0.19,-0.19,-0.18,-0.19,-0.42,-0.22,-0.42,-0.23 V +0.93,+0.94,+1.16,+1.16


Our DFT code, the lowest of the runs with spin–orbit coupling, polymorph S7. Fully relativistic potentials give this energy a zero of its own.
  R²SCAN+U gives a shell that isn't half full too little orbital moment, in an f shell by several times, so its orbital and total
  moments here are unreliable
Magnetization: |M| = 3.9993 μB,  M = (+3.4819, +0.2461, +1.9520) μB
E sigma→0 (E₀):  -221433.128035 eV
--- Hubbard shell moments (per corrected site; Tr N in electrons; μ in μ_B) ---
  shell 0 (V): Tr N=3.4594  μ_S=(+1.2564, +0.0889, +0.7047)  μ_L=(-0.0168, +0.0035, -0.0118)  μ=(+1.2396, +0.0924, +0.6929)
  shell 1 (V): Tr N=3.4576  μ_S=(+1.2606, +0.0875, +0.7071)  μ_L=(-0.0161, -0.0061, -0.0122)  μ=(+1.2445, +0.0814, +0.6949)
  shell 2 (V): Tr N=3.5265  μ_S=(+1.5888, +0.1114, +0.8911)  μ_L=(-0.0233, +0.0009, -0.0096)  μ=(+1.5655, +0.1123, +0.8815)
  shell 3 (V): Tr N=3.5288  μ_S=(+1.5915, +0.1122, +0.8925)  μ_L=(-0.0220, +0.0019, -0.0087)  μ=(+1.5695, +0.1141, +0.8838)

Our DFT code, high-frequency dielectric response in HSE06, polymorph S7
The run left the spins that it started with, so it sets no share of exact exchange, and the final method is HSE06+D4.

On the structure relaxed in HSE06+D4, polymorph S7 (48 atoms, P1, 29.32 Å³ an atom). The gaps are between the points of a coarse k-mesh, and so are upper limits
method and order        E (eV)        gap (eV)  net moment (μB)  moments (μB)
HSE06+D4, lowest order  -221425.2035  1.142     4.0              N -0.08,-0.07,-0.08,-0.07,-0.13,-0.09,-0.13,-0.09 V +0.66,+0.67,+0.70,+0.70

The lowest order's own cell after that relaxation, and its moments over 0.3 μB, polymorph S7
a =   6.4167  -0.0005   0.0124  (Å; length 6.417)
b =   0.0002   6.6461  -0.0007  (Å; length 6.646)
c =   0.3052   0.9292  33.0009  (Å; length 33.015)
element  fractional position   moment (μB)
V        0.4403 0.8933 0.7290  +0.66
V        0.9400 0.5857 0.7304  +0.67
V        0.4952 0.8774 0.2369  +0.70
V        0.9936 0.6032 0.2641  +0.70

Starting structure, polymorph S8, as r²SCAN+rVV10 relaxed it
atoms  volume (Å³ an atom)
48     29.856

Our DFT code, linear response in r²SCAN+U, polymorph S8, in a first state, with U in = V 4.0 eV, cell repeated 1×1×1
Crystal: 48 atoms, lattice volume = 1433.083 Å³
V (atom 8 and its equivalents): n₀ = 3.5818, χ₀ = -0.5853 eV⁻¹, χ = -0.1509 eV⁻¹, U = 4.905 eV
V (atom 9 and its equivalents): n₀ = 3.5520, χ₀ = -0.5520 eV⁻¹, χ = -0.1504 eV⁻¹, U = 4.834 eV
V (atom 10 and its equivalents): n₀ = 3.5788, χ₀ = -0.5420 eV⁻¹, χ = -0.1490 eV⁻¹, U = 4.853 eV
V (atom 11 and its equivalents): n₀ = 3.5866, χ₀ = -0.6050 eV⁻¹, χ = -0.1501 eV⁻¹, U = 4.989 eV

Our DFT code, linear response in r²SCAN+U, polymorph S8, in the lowest state of the search below, with U in = V 4.9 eV, cell repeated 1×1×1
Crystal: 48 atoms, lattice volume = 1433.083 Å³
V (atom 8 and its equivalents): n₀ = 3.5565, χ₀ = -0.5502 eV⁻¹, χ = -0.1493 eV⁻¹, U = 4.870 eV
V (atom 9 and its equivalents): n₀ = 3.5220, χ₀ = -0.5285 eV⁻¹, χ = -0.1493 eV⁻¹, U = 4.804 eV
V (atom 10 and its equivalents): n₀ = 3.5525, χ₀ = -0.5089 eV⁻¹, χ = -0.1472 eV⁻¹, U = 4.819 eV
V (atom 11 and its equivalents): n₀ = 3.5610, χ₀ = -0.5679 eV⁻¹, χ = -0.1486 eV⁻¹, U = 4.956 eV

U by element, polymorph S8. The U used comes from the state before the last search, as the mean over that element's sites, and the last column is how far it moves when recalculated in that search's lowest state
element  U used (eV)  from             change (eV)
V        4.9          linear response  -0.04

Occupation-matrix control in r²SCAN+U, polymorph S8, V with 1 electrons: 5 of 5 starts converged, and the lowest 5 end within 1 meV an ion of each other
above lowest (eV an ion)  gap (eV)  moments (μB)
0.0000                    0.99      N |m| 0.14 to 0.31 V |m| 0.80 to 1.10

Our DFT code, U-ramping in r²SCAN+U, polymorph S8 (some columns)
ramp step   1: up U = 0.0000 eV  F+E_penalty+E_count = -221777.11958983 eV  (n_scf = 29, accepted)
ramp step   2: up U = 0.2500 eV  F+E_penalty+E_count = -221776.08321576 eV  (n_scf = 14, accepted)
ramp step   3: up U = 0.5000 eV  F+E_penalty+E_count = -221775.05397320 eV  (n_scf = 14, accepted)
ramp step   4: up U = 1.0000 eV  F+E_penalty+E_count = -221773.01738129 eV  (n_scf = 16, accepted)
ramp step   5: up U = 1.5000 eV  F+E_penalty+E_count = -221771.01104890 eV  (n_scf = 17, accepted)
ramp step   6: up U = 2.2500 eV  F+E_penalty+E_count = -221768.06091127 eV  (n_scf = 19, accepted)
ramp step   7: up U = 3.0000 eV  F+E_penalty+E_count = -221765.18395993 eV  (n_scf = 22, accepted)
ramp step   8: up U = 3.7500 eV  F+E_penalty+E_count = -221762.37923546 eV  (n_scf = 22, accepted)
ramp step   9: up U = 4.5000 eV  F+E_penalty+E_count = -221759.64426953 eV  (n_scf = 22, accepted)
ramp step  10: up U = 4.9000 eV  F+E_penalty+E_count = -221758.21409497 eV  (n_scf = 25, accepted)

The routes to the ground state at that U, polymorph S8. Each is named for its start, which the run is free to leave. The fillings tried have the nominal charge's count of electrons, or one within an electron of it. Where none of them beat the state that the search began with, an element's lowest filling is that state's
route                          E (eV)         gap (eV)  moments (μB)
lowest of all                  -221758.21409  0.994     N -0.17,-0.28,-0.25,-0.14,-0.16,-0.20,-0.31,-0.18 V +0.93,+0.80,+1.10,+0.94
each element's lowest filling  -221758.21409  0.994     N -0.17,-0.28,-0.25,-0.14,-0.16,-0.20,-0.31,-0.18 V +0.93,+0.80,+1.09,+0.93
Our code's search              -221758.21409  0.994     N -0.17,-0.28,-0.25,-0.14,-0.16,-0.20,-0.31,-0.19 V +0.93,+0.80,+1.10,+0.94
U-ramping                      -221758.21409  0.994     N -0.17,-0.28,-0.25,-0.14,-0.16,-0.20,-0.31,-0.18 V +0.93,+0.80,+1.10,+0.94

The state that goes on, after relaxation of the cell and atoms in r²SCAN+U+D4, polymorph S8
state      atoms  volume (Å³ an atom)  space group  E (eV)         gap (eV)  moments (μB)
filling 1  48     30.319               P1           -221762.62683  1.357     N -0.20,-0.20,-0.26,-0.17,-0.18,-0.21,-0.26,-0.20 V +1.04,+0.89,+1.04,+0.92

The primitive cell to which the supercells and wavevectors below refer, and its spins, polymorph S8
a =   0.0026  -9.3099   0.0247  (Å; length 9.310)
b =  -9.2797   0.0052  -0.0172  (Å; length 9.280)
c =  -4.1881  -4.2126 -16.8418  (Å; length 17.859)
element  fractional position   moment (μB)
V        0.5901 0.5048 0.2004  +1.03
V        0.1860 0.4994 0.1941  +0.89
V        0.0853 0.1018 0.1890  +1.04
V        0.6984 0.1234 0.1633  +0.92

Collinear spin orders in r²SCAN+U, polymorph S8: the lowest 14 of 26, each against parallel spins in its own supercell (rows of the matrix on the primitive cell)
supercell    spins     above parallel (meV a primitive cell)  gap (eV)
100/011/002  uuuudddd  2.021                                  1.43
101/011/002  uududdud  47.442                                 1.41
101/010/002  uududdud  47.443                                 1.39
101/011/002  uuuddddu  63.133                                 1.49
101/010/002  uuuddddu  63.683                                 1.46
100/011/002  uudddduu  108.246                                1.58
101/011/002  udduduud  109.284                                1.45
101/010/002  uuuudddd  109.555                                1.35
101/011/002  uuuudddd  109.916                                1.39
100/010/001  uudd      110.516                                1.55
100/010/001  uduu      152.537                                1.40
100/010/001  uudu      153.299                                1.32
100/010/001  uuud      162.259                                1.46
100/010/001  uddd      164.676                                1.45

The order that is called the lowest from here on, polymorph S8
uuuu in 100/010/001


Our DFT code, HSE06, polymorph S8, the lowest order, run in supercell 100/011/002
Crystal: 96 atoms, lattice volume = 2910.638 Å³
Magnetization: 8.0000 μB (552.0000 up, 544.0000 down)
Absolute magnetization: 12.7765 μB (∫|ρ↑−ρ↓|, with the PAW one-centre terms)
E sigma→0 (E₀):  -442830.408225 eV

Our DFT code, HSE06, polymorph S8, a rival (uuuudddd in 100/011/002), run in supercell 100/011/002
Crystal: 96 atoms, lattice volume = 2910.638 Å³
Magnetization: 0.0000 μB (548.0000 up, 548.0000 down)
Absolute magnetization: 12.7378 μB (∫|ρ↑−ρ↓|, with the PAW one-centre terms)
E sigma→0 (E₀):  -442830.407417 eV

That rival above the lowest order, polymorph S8. It is the closest among the orders that fit one supercell with the lowest, kept their moments before the hybrid and differ from it in the fitted pairs' alignments. The hybrid's difference is rounded to a hundredth of a meV
functional  meV a primitive cell
r²SCAN+U    2.021
HSE06       0.400



The lowest order after its own relaxation in r²SCAN+U+D4, polymorph S8
state         atoms  volume (Å³ an atom)  space group  E (eV)         gap (eV)  moments (μB)
lowest order  48     30.319               P1           -221762.62683  1.357     N -0.20,-0.20,-0.26,-0.17,-0.18,-0.21,-0.26,-0.20 V +1.04,+0.89,+1.04,+0.92



Our DFT code, the lowest of the runs with spin–orbit coupling, polymorph S8. Fully relativistic potentials give this energy a zero of its own.
  R²SCAN+U gives a shell that isn't half full too little orbital moment, in an f shell by several times, so its orbital and total
  moments here are unreliable
Magnetization: |M| = 3.9991 μB,  M = (+0.4528, +3.2256, -2.3202) μB
E sigma→0 (E₀):  -221434.112320 eV
--- Hubbard shell moments (per corrected site; Tr N in electrons; μ in μ_B) ---
  shell 0 (V): Tr N=3.4916  μ_S=(+0.1821, +1.2986, -0.9322)  μ_L=(+0.0009, -0.0175, +0.0081)  μ=(+0.1830, +1.2811, -0.9241)
  shell 1 (V): Tr N=3.4771  μ_S=(+0.1559, +1.1046, -0.7955)  μ_L=(+0.0028, -0.0213, +0.0170)  μ=(+0.1587, +1.0832, -0.7785)
  shell 2 (V): Tr N=3.4955  μ_S=(+0.1831, +1.3078, -0.9396)  μ_L=(-0.0079, -0.0148, +0.0095)  μ=(+0.1751, +1.2930, -0.9301)
  shell 3 (V): Tr N=3.4979  μ_S=(+0.1624, +1.1569, -0.8326)  μ_L=(-0.0067, -0.0210, +0.0121)  μ=(+0.1557, +1.1359, -0.8205)



Our DFT code, high-frequency dielectric response in HSE06, polymorph S8
The run left the spins that it started with, so it sets no share of exact exchange, and the final method is HSE06+D4.

On the structure relaxed in HSE06+D4, polymorph S8 (48 atoms, P1, 29.352 Å³ an atom). The gaps are between the points of a coarse k-mesh, and so are upper limits
method and order        E (eV)         gap (eV)  net moment (μB)  moments (μB)
HSE06+D4, lowest order  -221426.33759  0.909     4.0              N -0.08,-0.10,-0.12,-0.06,-0.08,-0.09,-0.14,-0.08 V +0.72,+0.61,+0.76,+0.60

The lowest order's own cell after that relaxation, and its moments over 0.3 μB, polymorph S8
a =   0.0001  -9.2147   0.0346  (Å; length 9.215)
b =  -9.1831   0.0027  -0.0087  (Å; length 9.183)
c =  -4.1306  -4.1522 -16.6380  (Å; length 17.639)
element  fractional position   moment (μB)
V        0.5887 0.5029 0.1994  +0.72
V        0.1883 0.4965 0.1941  +0.61
V        0.0851 0.1035 0.1887  +0.76
V        0.7023 0.1272 0.1627  +0.60

Starting structure, polymorph S9, as r²SCAN+rVV10 relaxed it
atoms  volume (Å³ an atom)
48     29.675

Our DFT code, linear response in r²SCAN+U, polymorph S9, in a first state, with U in = V 4.0 eV, cell repeated 1×1×1
Crystal: 48 atoms, lattice volume = 1424.384 Å³
V (atom 8 and its equivalents): n₀ = 3.6123, χ₀ = -0.5785 eV⁻¹, χ = -0.1478 eV⁻¹, U = 5.018 eV
V (atom 10 and its equivalents): n₀ = 3.6122, χ₀ = -0.5790 eV⁻¹, χ = -0.1479 eV⁻¹, U = 5.016 eV

Our DFT code, linear response in r²SCAN+U, polymorph S9, in the lowest state of the search below, with U in = V 5.02 eV, cell repeated 1×1×1
Crystal: 48 atoms, lattice volume = 1424.384 Å³
V (atom 8 and its equivalents): n₀ = 3.5906, χ₀ = -0.5232 eV⁻¹, χ = -0.1445 eV⁻¹, U = 4.995 eV
V (atom 10 and its equivalents): n₀ = 3.5906, χ₀ = -0.5237 eV⁻¹, χ = -0.1446 eV⁻¹, U = 4.995 eV

U by element, polymorph S9. The U used comes from the state before the last search, as the mean over that element's sites, and the last column is how far it moves when recalculated in that search's lowest state
element  U used (eV)  from             change (eV)
V        5.02         linear response  -0.02

Occupation-matrix control in r²SCAN+U, polymorph S9, V with 1 electrons: 5 of 5 starts converged (the shell has 5 high-spin fillings), and the lowest 5 are listed
start            above lowest (eV an ion)  gap (eV)  moments (μB)
↑ z2, ↓ none     0.0000                    1.24      N |m| 0.20 to 0.38 V |m| 1.06 to 1.06
↑ x2-y2, ↓ none  0.0000                    1.24      N |m| 0.20 to 0.38 V |m| 1.06 to 1.06
↑ xy, ↓ none     0.0000                    1.24      N |m| 0.20 to 0.38 V |m| 1.06 to 1.06
↑ yz, ↓ none     0.0000                    1.24      N |m| 0.20 to 0.38 V |m| 1.06 to 1.06
↑ xz, ↓ none     0.2319                    0.16      N |m| 0.13 to 0.16 V |m| 0.83 to 0.83

Our DFT code, U-ramping in r²SCAN+U, polymorph S9 (some columns)
ramp step   1: up U = 0.0000 eV  F+E_penalty+E_count = -221775.94094177 eV  (n_scf = 23, accepted)
ramp step   2: up U = 0.2500 eV  F+E_penalty+E_count = -221774.90365685 eV  (n_scf = 12, accepted)
ramp step   3: up U = 0.5000 eV  F+E_penalty+E_count = -221773.87336769 eV  (n_scf = 13, accepted)
ramp step   4: up U = 1.0000 eV  F+E_penalty+E_count = -221771.83489381 eV  (n_scf = 15, accepted)
ramp step   5: up U = 1.5000 eV  F+E_penalty+E_count = -221769.82764963 eV  (n_scf = 16, accepted)
ramp step   6: up U = 2.2500 eV  F+E_penalty+E_count = -221766.87915294 eV  (n_scf = 18, accepted)
ramp step   7: up U = 3.0000 eV  F+E_penalty+E_count = -221764.00900150 eV  (n_scf = 20, accepted)
ramp step   8: up U = 3.7500 eV  F+E_penalty+E_count = -221761.22087807 eV  (n_scf = 20, accepted)
ramp step   9: up U = 4.5000 eV  F+E_penalty+E_count = -221758.52191580 eV  (n_scf = 21, accepted)
ramp step  10: up U = 5.0200 eV  F+E_penalty+E_count = -221756.70781891 eV  (n_scf = 21, accepted)

The routes to the ground state at that U, polymorph S9. Each is named for its start, which the run is free to leave. The fillings tried have the nominal charge's count of electrons, or one within an electron of it. Where none of them beat the state that the search began with, an element's lowest filling is that state's
route                          E (eV)         gap (eV)  moments (μB)
lowest of all                  -221756.70782  1.243     N -0.20,-0.38,-0.38,-0.20,-0.38,-0.20,-0.38,-0.20 V +1.06,+1.06,+1.06,+1.06
each element's lowest filling  -221756.70781  1.244     N -0.20,-0.38,-0.38,-0.20,-0.38,-0.20,-0.38,-0.20 V +1.06,+1.06,+1.06,+1.06
Our code's search              -221756.70782  1.243     N -0.20,-0.38,-0.38,-0.20,-0.38,-0.20,-0.38,-0.20 V +1.06,+1.06,+1.06,+1.06
U-ramping                      -221756.70782  1.243     N -0.20,-0.38,-0.38,-0.20,-0.38,-0.20,-0.38,-0.20 V +1.06,+1.06,+1.06,+1.06

The state that goes on, after relaxation of the cell and atoms in r²SCAN+U+D4, polymorph S9
state      atoms  volume (Å³ an atom)  space group  E (eV)         gap (eV)  moments (μB)
filling 1  48     30.517               C2           -221761.26609  1.244     N -0.23,-0.46,-0.46,-0.23,-0.46,-0.23,-0.46,-0.23 V +1.20,+1.20,+1.20,+1.20

The primitive cell to which the supercells and wavevectors below refer, and its spins, polymorph S9
a =   4.6715  -4.6710  -0.0026  (Å; length 6.606)
b =   4.6715   4.6710  -0.0027  (Å; length 6.606)
c =  -1.3849  -0.0002  33.5662  (Å; length 33.595)
element  fractional position   moment (μB)
V        0.4745 0.9241 0.2651  +1.20
V        0.0764 0.5259 0.7349  +1.20
V        0.9700 0.6618 0.2349  +1.20
V        0.3388 0.0304 0.7651  +1.20

Collinear spin orders in r²SCAN+U, polymorph S9: the lowest 14 of 24, each against parallel spins in its own supercell (rows of the matrix on the primitive cell)
supercell    spins     above parallel (meV a primitive cell)  gap (eV)
100/011/002  uuuududu  8.948                                  1.25
100/010/002  uuuuuuud  257.423                                1.20
101/011/002  uuuuuuud  307.309                                1.02
100/011/002  uuuududd  320.391                                1.06
100/011/002  uuuuudud  325.481                                1.09
101/011/002  uuuuudud  328.488                                1.13
100/011/002  uuuudddd  334.435                                1.31
100/010/001  uuud      514.835                                1.21
100/011/002  uududuuu  514.926                                1.14
100/011/002  uuuddudd  524.102                                1.42
100/011/002  uuuuuudd  572.312                                1.06
100/011/002  uuuuuddd  586.378                                1.31
101/011/002  uuuuuudd  614.447                                1.20
101/011/002  uuuuuddd  635.640                                1.20

The order that is called the lowest from here on, polymorph S9
uuuu in 100/010/001

Heisenberg fit, E = −Σ J s·s′ over pairs of unit spins within 13.5 Å, polymorph S9: 24 orders, rms energy 648.163 meV, rms miss of an order that is left out 21.220 meV
pair  distance (Å)  pairs a cell  J (meV)         error (meV)
V–V   3.85–3.85     4             127.510         1.704
V–V   6.00–6.00     4             1.040           1.789
V–V   6.61–6.61     8             9.565           0.756
V–V   9.00–9.00     4             not determined
V–V   9.34–9.34     8             not determined
V–V   10.10–10.11   4             not determined
V–V   11.10–11.10   4             not determined
V–V   12.02–12.02   4             not determined
V–V   12.97–12.97   4             not determined
V–V   13.21–13.21   8             not determined

Our DFT code, HSE06, polymorph S9, the lowest order, run in supercell 100/011/002
Crystal: 96 atoms, lattice volume = 2929.649 Å³
Magnetization: 8.0000 μB (552.0000 up, 544.0000 down)
Absolute magnetization: 15.4588 μB (∫|ρ↑−ρ↓|, with the PAW one-centre terms)
E sigma→0 (E₀):  -442827.308243 eV

Our DFT code, HSE06, polymorph S9, a rival (uuuududu in 100/011/002), run in supercell 100/011/002
Crystal: 96 atoms, lattice volume = 2929.649 Å³
Magnetization: 4.0000 μB (550.0000 up, 546.0000 down)
Absolute magnetization: 15.3977 μB (∫|ρ↑−ρ↓|, with the PAW one-centre terms)
E sigma→0 (E₀):  -442827.306176 eV


Classical Monte Carlo on the fitted couplings, without anisotropy, polymorph S9. Those that aren't determined keep the damped fit's own values. The order parameter m is the root of the spins' share in their strongest wavevector, and the other columns are the largest cell's. χ is from the net moment's mean square with nothing subtracted, so in a cell with a net moment it grows with the cell
T (K)  m, 512 spins  m, 1152 spins  m, 4096 spins  C (k_B a spin)  χ (μB/T a spin)  net moment / saturation  wavevector
57.5   0.692         0.709          0.803          1.02            1.14             0.218                    0 0 0.25
76.2   0.709         0.759          0.639          1.13            0.916            0.216                    0 0 0.25
94.3   0.680         0.840          0.628          1.07            0.796            0.236                    0 0 0.5
125    0.675         0.741          0.680          1.23            1.58             0.384                    0 0 0.25
155    0.672         0.669          0.575          1.01            0.616            0.264                    0 0 0.5
205    0.665         0.602          0.577          1.08            0.356            0.229                    0 0 0.25
272    0.574         0.533          0.471          1.29            0.207            0.197                    0 0 0.25
337    0.502         0.456          0.348          1.28            0.0623           0.118                    0 0 0.25
447    0.362         0.271          0.180          1.45            0.0232           0.082                    0 0 0.25
593    0.264         0.198          0.121          1.13            0.00625          0.049                    0 0 0.25
734    0.230         0.168          0.101          0.74            0.00267          0.036                    0 0 0.25

Peaks in that Monte Carlo, polymorph S9
spins  peak of m's variance (K)  maximum of smoothed C (K)  its height (k_B a spin)
512    230.27                    416                        1.40
1152   152.78                    447                        1.19
4096   183.33                    300                        1.36
peak of m's variance for 8 sets of couplings drawn from the fit's errors, each cooled through half as many temperatures, 512 spins (K): 35.88, 35.65, 318.9, 148.84, 112.72, 155.27, 36.96, 34.9
their standard deviation (K): 99.43
m at the lowest temperature (2 K), from the smallest cell to the largest: 0.793, 0.944, 0.666
the largest cell's strongest wavevector at the 37 temperatures below the peak: 0 0 0.25 at 21; 0 0 0 at 11; 0 0 0.5 at 5
its highest m there: 0.803
changes of that wavevector where m > 0.7: 32.62–35.01 K, [0.0, 0.0, 0.25] to [0.0, 0.0, 0.0]; 35.01–49.87 K, [0.0, 0.0, 0.0] to [0.0, 0.0, 0.25]

The lowest order after its own relaxation in r²SCAN+U+D4, polymorph S9
state         atoms  volume (Å³ an atom)  space group  E (eV)         gap (eV)  moments (μB)
lowest order  48     30.517               C2           -221761.26609  1.244     N -0.23,-0.46,-0.46,-0.23,-0.46,-0.23,-0.46,-0.23 V +1.20,+1.20,+1.20,+1.20


Our DFT code, the lowest of the runs with spin–orbit coupling, polymorph S9. Fully relativistic potentials give this energy a zero of its own.
  R²SCAN+U gives a shell that isn't half full too little orbital moment, in an f shell by several times, so its orbital and total
  moments here are unreliable
Magnetization: |M| = 3.9995 μB,  M = (+3.9837, +0.1140, -0.3365) μB
E sigma→0 (E₀):  -221432.775411 eV
--- Hubbard shell moments (per corrected site; Tr N in electrons; μ in μ_B) ---
  shell 0 (V): Tr N=3.5225  μ_S=(+1.8801, +0.0534, -0.1617)  μ_L=(-0.0219, +0.0035, -0.0019)  μ=(+1.8582, +0.0569, -0.1636)
  shell 1 (V): Tr N=3.5225  μ_S=(+1.8801, +0.0542, -0.1617)  μ_L=(-0.0222, -0.0047, -0.0017)  μ=(+1.8579, +0.0494, -0.1634)
  shell 2 (V): Tr N=3.5228  μ_S=(+1.8773, +0.0542, -0.1613)  μ_L=(-0.0218, +0.0046, -0.0028)  μ=(+1.8555, +0.0588, -0.1642)
  shell 3 (V): Tr N=3.5228  μ_S=(+1.8778, +0.0533, -0.1614)  μ_L=(-0.0221, -0.0059, -0.0026)  μ=(+1.8557, +0.0474, -0.1640)



Our DFT code, high-frequency dielectric response in HSE06, polymorph S9
The run left the spins that it started with, so it sets no share of exact exchange, and the final method is HSE06+D4.

On the structure relaxed in HSE06+D4, polymorph S9 (48 atoms, C2, 29.349 Å³ an atom). The gaps are between the points of a coarse k-mesh, and so are upper limits
method and order        E (eV)         gap (eV)  net moment (μB)  moments (μB)
HSE06+D4, lowest order  -221425.13787  1.379     4.0              N -0.09,-0.13,-0.13,-0.09,-0.13,-0.09,-0.13,-0.09 V +0.70,+0.70,+0.70,+0.70

The lowest order's own cell after that relaxation, and its moments over 0.3 μB, polymorph S9
a =   4.6079  -4.6083   0.0032  (Å; length 6.517)
b =   4.6079   4.6083   0.0032  (Å; length 6.517)
c =  -1.3243  -0.0000  33.1709  (Å; length 33.197)
element  fractional position   moment (μB)
V        0.4807 0.9280 0.2638  +0.70
V        0.0725 0.5198 0.7362  +0.70
V        0.9766 0.6580 0.2362  +0.70
V        0.3425 0.0239 0.7637  +0.70
